# Self-consistent phonons for Ni3Sn2: CaNi5Sn3

Its self-consistent runs, the preliminary ones and those for corrections included. Energies and band edges depend on the cutoff and k-points, and different programs and functionals share no zero
| Program | Functional | Cutoff (eV) | Cell | Å³/atom | k-points | Energy (eV) | Pressure (GPa) | Largest force (eV/Å) |
| --- | --- | --- | --- | --- | --- | --- | --- | --- |
| Our DFT code | r2scan+rvv10 | 500 | Ni12Sn8 | 14.692 | 12 | −118430.31050 | −0.159 | 0.0269 |
| Our DFT code | r2scan+rvv10 | 500 | Ni12Sn8 | 14.677 | 36 | −118430.28569 | 0.003 | 0.0009 |
| Our DFT code | r2scan+rvv10 | 500 | Ni12Sn8 | 14.677 | 69 | −118430.28711 | 0.015 | 0.0045 |
| Our DFT code | r2scan+rvv10 | 500 | Ni12Sn8 | 14.677 | 45 | −118430.29292 | 0.032 | 0.0110 |
| Our DFT code | r2scan+rvv10 | 500 | Ni24Sn16 | 14.859 | 23 | −236858.55946 | 0.244 | 3.1927 |
| Our DFT code | r2scan+rvv10 | 500 | Ni24Sn16 | 14.859 | 23 | −236859.12721 | −0.496 | 1.7554 |
| Our DFT code | r2scan+rvv10 | 500 | Ni24Sn16 | 14.859 | 23 | −236858.72311 | 0.014 | 3.0527 |
| Our DFT code | r2scan+rvv10 | 500 | Ni24Sn16 | 14.859 | 23 | −236859.09171 | −0.728 | 1.9331 |
| Our DFT code | r2scan+rvv10 | 500 | Ni24Sn16 | 14.859 | 23 | −236859.00466 | −0.279 | 2.3167 |
| Our DFT code | r2scan+rvv10 | 500 | Ni24Sn16 | 14.859 | 23 | −236858.67873 | −0.556 | 1.8459 |
| Our DFT code | r2scan+rvv10 | 500 | Ni24Sn16 | 14.859 | 23 | −236858.87452 | −0.278 | 2.1680 |
| Our DFT code | r2scan+rvv10 | 500 | Ni24Sn16 | 14.859 | 23 | −236858.88412 | −0.607 | 2.3181 |
| Our DFT code | r2scan+rvv10 | 500 | Ni24Sn16 | 14.859 | 23 | −236858.81468 | 0.036 | 1.8415 |
| Our DFT code | r2scan+rvv10 | 500 | Ni24Sn16 | 14.859 | 23 | −236859.10097 | −0.478 | 1.7368 |
| Our DFT code | r2scan+rvv10 | 500 | Ni24Sn16 | 14.859 | 23 | −236859.01054 | −0.242 | 1.6207 |
| Our DFT code | r2scan+rvv10 | 500 | Ni24Sn16 | 14.859 | 23 | −236859.33432 | −0.742 | 1.5868 |
| Our DFT code | r2scan+rvv10 | 500 | Ni24Sn16 | 14.859 | 23 | −236859.13914 | −0.280 | 1.4198 |
| Our DFT code | r2scan+rvv10 | 500 | Ni24Sn16 | 14.859 | 23 | −236858.60519 | −0.253 | 2.1214 |
